# The insertion of one atom for S27: Fr3Pd5

Its self-consistent runs, the preliminary ones and those for corrections included. Energies and band edges depend on the cutoff and k-points, and different programs and functionals share no zero
| Program | Functional | Cutoff (eV) | Cell | Å³/atom | k-points | Energy (eV) | Pressure (GPa) | Largest force (eV/Å) |
| --- | --- | --- | --- | --- | --- | --- | --- | --- |
| VASP | r2scan+rvv10 | 600 | Fr7Pd10 | 50.196 | 10 | −643.04657 | 0.122 | 0.7915 |
| VASP | r2scan+rvv10 (spin) | 600 | Fr7Pd10 | 50.196 | 10 | −643.04656 | 0.125 | 0.7920 |
| VASP | r2scan+rvv10 (spin) | 600 | Fr7Pd10 | 50.196 | 10 | −643.04657 | 0.120 | 0.7920 |
| VASP | r2scan+rvv10 | 600 | Fr7Pd10 | 49.180 | 10 | −643.35419 | −0.013 | 0.0392 |
| VASP | r2scan+rvv10 | 600 | Fr7Pd10 | 50.219 | 10 | −643.24716 | 0.239 | 0.3714 |
| VASP | r2scan+rvv10 (spin) | 600 | Fr7Pd10 | 50.219 | 10 | −643.24716 | 0.238 | 0.3715 |
| VASP | r2scan+rvv10 (spin) | 600 | Fr7Pd10 | 50.219 | 10 | −643.24716 | 0.238 | 0.3714 |
| VASP | r2scan+rvv10 | 600 | Fr7Pd10 | 48.574 | 10 | −643.36093 | 0.013 | 0.0188 |
| VASP | r2scan+rvv10 | 600 | Fr7Pd10 | 48.574 | 31 | −643.34611 | 0.030 | 0.0366 |
| VASP | r2scan+rvv10 | 600 | Fr6Pd10 | 35.814 | 10 | −581.81683 | −0.002 | 0.0161 |
| VASP | r2scan+rvv10 | 600 | Fr6Pd10 | 35.814 | 31 | −581.83075 | −0.044 | 0.0513 |
| VASP | r2scan+rvv10 | 600 | Fr6Pd10 | 36.231 | 10 | −581.78655 | −0.216 | 0.1714 |
| VASP | r2scan+rvv10 | 600 | Fr6Pd10 | 35.726 | 10 | −581.83767 | −0.036 | 0.0154 |
| VASP | r2scan+rvv10 | 600 | Fr6Pd10 | 35.726 | 31 | −581.82379 | −0.019 | 0.0273 |
| VASP | r2scan+rvv10 (spin) | 500 | Fr2Pd3 | 39.167 | 12 | −187.03340 |  | 0.0529 |
| VASP | r2scan+rvv10 | 600 | Fr2Pd3 | 34.993 | 18 | −187.04615 | 0.001 | 0.0167 |
| VASP | r2scan+rvv10 | 600 | Fr2Pd3 | 35.082 | 18 | −187.02482 | −0.026 | 0.0199 |
| VASP | r2scan+rvv10 (spin) | 500 | Fr2Pd3 | 35.082 | 43 | −187.02520 |  | 0.0616 |
| VASP | r2scan+rvv10 | 500 | Fr2Pd3 | 35.082 | 43 | −187.02520 |  | 0.0602 |
| VASP | r2scan+rvv10 | 600 | Fr2Pd3 | 35.082 | 82 | −187.09971 | −0.124 | 0.0605 |
